# The removal of one atom for F1-4: Cs5NaSb2O8

Its self-consistent runs, the preliminary ones and those for corrections included. Energies and band edges depend on the cutoff and k-points, and different programs and functionals share no zero
| Program | Functional | Cutoff (eV) | Cell | Å³/atom | k-points | Energy (eV) | Pressure (GPa) | Largest force (eV/Å) |
| --- | --- | --- | --- | --- | --- | --- | --- | --- |
| VASP | r2scan+rvv10 | 600 | Cs10Na1Sb4O16 | 23.645 | 4 | −511.06967 | 0.207 | 0.8477 |
| VASP | r2scan+rvv10 (spin) | 600 | Cs10Na1Sb4O16 | 23.645 | 4 | −511.11802 | 0.215 | 0.7978 |
| VASP | r2scan+rvv10 (spin) | 600 | Cs10Na1Sb4O16 | 23.645 | 4 | −511.11801 | 0.213 | 0.7988 |
| VASP | r2scan+rvv10 (spin) | 600 | Cs10Na1Sb4O16 | 23.043 | 4 | −511.34971 | −0.030 | 0.0375 |
| VASP | r2scan+rvv10 (spin) | 600 | Cs10Na1Sb4O16 | 23.021 | 4 | −511.34973 | 0.017 | 0.0296 |
| VASP | r2scan+rvv10 (spin) | 600 | Cs10Na1Sb4O16 | 23.080 | 4 | −511.34928 | 0.010 | 0.0343 |
| VASP | r2scan+rvv10 (spin) | 600 | Cs10Na1Sb4O16 | 22.996 | 4 | −511.35006 | 0.028 | 0.0081 |
| VASP | r2scan+rvv10 (spin) | 600 | Cs10Na1Sb4O16 | 22.996 | 12 | −511.35500 | −0.001 | 0.0444 |
| VASP | r2scan+rvv10 | 600 | Cs10Na2Sb4O16 | 22.341 | 4 | −519.28368 | −0.006 | 0.0107 |
| VASP | r2scan+rvv10 | 600 | Cs10Na2Sb4O16 | 22.341 | 12 | −519.29208 | 0.005 | 0.0101 |
| VASP | r2scan+rvv10 (spin) | 600 | Cs10Na2Sb4O16 | 22.373 | 4 | −519.28550 | −0.037 | 0.0153 |
| VASP | r2scan+rvv10 (spin) | 600 | Cs10Na2Sb4O16 | 22.346 | 4 | −519.28527 | 0.015 | 0.0190 |
| VASP | r2scan+rvv10 | 600 | Cs10Na2Sb4O16 | 22.373 | 12 | −519.29352 | −0.069 | 0.0145 |
